# Thermal expansion and heat capacity: Li4Fe2SnBr14, polymorph F3

The nominal charges in Li4Fe2SnBr14 are Li +1, Fe +3, Sn +4 and Br -1.

Thermal expansion and heat capacity of polymorph F3, from harmonic phonons in the learned potential
Polymorph F3's values are those of ordering S18 (C2/m, 21 atoms) alone. It stands for 100% of the weight at 300 K, which is its own and that of any other orderings that weren't calculated and are assigned to it. It is periodic, so disorder among the sites isn't included.
| At 300 K | Value | Error bar | The bar covers |
| --- | --- | --- | --- |
| Volume expansion, first order (10⁻⁶/K) | 96.1 | ±6.6 | supercell, mesh and strain; the two theories; the potential against DFT |
| Volume expansion, quasi-harmonic over volume (10⁻⁶/K) | 90.3 | ±6.1 | the two theories; the fit's range; the potential against DFT |
| Grüneisen parameter, αBV/Cv | 1.05 | ±0.07 | supercell, mesh and strain; the two theories; the potential against DFT |
| Cp (J/(K mol of atoms)) | 24.58 | ±0.12 | supercell, mesh and strain; the expansion's bar |
| Vibrational entropy (J/(K mol of atoms)) | 39.05 | ±0.13 | supercell, mesh and strain; the potential against DFT |
| Static bulk modulus (GPa) | 17.1 | ±0.2 | supercell, mesh and strain; the potential against DFT |
| Bulk modulus, quasi-harmonic over volume (GPa) | 15.0 | ±0.3 | the fit's range; the potential against DFT |
| Cp (J/(g K)) | 0.375 | ±0.002 | supercell, mesh and strain; the expansion's bar |
| Debye temperature of the hot limit, from the mean square frequency (K) | 301 | not calculated | nothing |

Linear expansion of F3 at 300 K, to first order (10⁻⁶/K)
| Run | Along a | Along b | Along c | Least principal value | Middle | Greatest |
| --- | --- | --- | --- | --- | --- | --- |
| Main | 29.9 | 33.3 | 31.1 | 28.4 | 33.3 | 34.4 |
| Repeated with other settings | 29.0 | 34.0 | 35.7 | 28.9 | 34.0 | 36.2 |

Against temperature
| T (K) | Volume expansion, first order (10⁻⁶/K) | Volume expansion, quasi-harmonic over volume (10⁻⁶/K) | Cp, first order (J/(g K)) | Bulk modulus, quasi-harmonic over volume (GPa) |
| --- | --- | --- | --- | --- |
| 100 | 75.7 | 74.1 | 0.270 | 16.2 |
| 200 | 91.8 | 88.5 | 0.350 | 15.6 |
| 300 | 96.1 | 90.3 | 0.375 | 15.0 |
| 400 | 97.7 | 88.5 | 0.387 | 14.7 |

Sources of the error bar on the first-order volume expansion of F3, added in quadrature
| Source | Arithmetic | Change (10⁻⁶/K) |
| --- | --- | --- |
| supercell, mesh and strain | 99.17 − 96.09 | 3.08 |
| the two theories | 90.29 − 96.09 | −5.80 |
| the potential against DFT | 96.09 × (1.01²/1.01 − 1) | 0.96 |

Limits and warnings
No bar covers anharmonicity beyond the quasi-harmonic level or the functional's error. The test against DFT enters only as overall ratios of the forces in a fixed cell, and strains nothing, so the potential's error can be far over these bars, most of all in the bulk modulus.
The two runs' linear values differ by over half of their range, so the anisotropy isn't resolved.
The potential has no spins, so magnetic order, its heat capacity and its coupling to the lattice are left out.
In F3 47% of the rms force at 600 K isn't harmonic, so its values at that temperature and above are rough.
For Li in F3 51% of the rms force isn't harmonic at 300 K, so that element's motion is rough from there.
No separate long-range electric term is added to the phonons, so the splitting of longitudinal from transverse optical modes is missing at Γ and rough near it.
Values above room temperature assume that the phase survives.

Wall time and hardware
The relaxation and the phonons at rest, under strain and at each volume, with their tests, in the learned potential, for F3 (21 atoms in the cell): 19 s on one H100 and 20 CPU cores, both shared with up to five other calculations.
